# The study of a defect in HSE06 for S1: CsNa5O3

Its self-consistent runs, the preliminary ones and those for corrections included. Energies and band edges depend on the cutoff and k-points, and different programs and functionals share no zero. A gap that is reported also takes in k-points off these meshes
| Program | Functional | Cutoff (eV) | Cell | Å³/atom | k-points | Energy (eV) | Band edges on its mesh (eV) | Pressure (GPa) | Largest force (eV/Å) |
| --- | --- | --- | --- | --- | --- | --- | --- | --- | --- |
| Our DFT code | r2scan+rvv10 | 500 | Cs2Na10O6 | 15.853 | 10 | −29667.25249 | 4.8984 7.3566 | 0.212 | 0.0148 |
| Our DFT code | r2scan+rvv10 | 500 | Cs2Na10O6 | 15.954 | 10 | −29667.25418 | 4.8467 7.2796 | −0.005 | 0.0017 |
| Our DFT code | r2scan+rvv10 | 500 | Cs2Na10O6 | 15.954 | 25 | −29667.25436 | 4.8465 7.2796 | −0.004 | 0.0018 |
| Our DFT code | r2scan (the frozen core as stored) | 500 | Cs2Na10O6 | 15.954 | 10 | −29677.47274 | 4.8769 7.3682 | 0.700 | 0.0154 |
| Our DFT code | r2scan (the frozen core as stored) | 500 | Cs2Na10O6 | 15.954 | 25 | −29677.47290 | 4.8768 7.3682 | 0.700 | 0.0153 |
| Our DFT code | r2scan (the frozen core as stored) | 500 | Cs2Na10O6 | 15.954 | 25 | −29677.47290 | 4.8768 7.3682 |  |  |
| Our DFT code | hse06 (the frozen core as stored) | 500 | Cs2Na10O6 | 15.954 | 10 | −29625.49582 | 4.1460 7.4707 |  |  |
| Our DFT code | r2scan (the frozen core as stored) | 500 | Cs2Na10O6 | 15.954 | 20 | −29677.47292 | 4.8768 7.3682 | 0.700 | 0.0153 |
| VASP | r2scan | 420 | Cs2Na10O6 | 15.954 | 20 | −145.68978 |  | −0.697 | 0.0803 |
| VASP | r2scan+rvv10 | 420 | Cs2Na10O6 | 15.954 | 20 | −141.25517 |  | −1.417 | 0.0775 |
| Our DFT code | r2scan | 500 | Cs2Na10O6 | 15.954 | 10 | −29677.47086 | 4.8767 7.3681 | 0.704 | 0.0155 |
| Our DFT code | r2scan | 500 | Cs2Na10O6 | 15.954 | 25 | −29677.47102 | 4.8767 7.3681 | 0.704 | 0.0155 |
| Our DFT code | r2scan | 500 | Cs2Na10O6 | 15.954 | 10 | −29677.47086 | 4.8768 7.3681 |  |  |
| Our DFT code | r2scan | 500 | Cs2Na10O6 | 15.954 | 12 | −29677.47099 | 4.8767 7.3681 |  |  |

Its other runs
| Program | Run | Functional | Cutoff or basis | Atoms | k-mesh | Charge | Energy (eV) | Levels round the gap (eV) |
| --- | --- | --- | --- | --- | --- | --- | --- | --- |
| VASP | supercell | pbesol | 300 eV | 90 | one point |  | −345.51000 | 1.678 1.686 4.291 4.467 |
| VASP | supercell | pbesol | 300 eV | 91 | one point | -2 | −345.13393 | 2.693 2.847 4.119 4.469 |
| VASP | supercell | pbesol | 300 eV | 91 | one point | -2 | −344.71488 | 3.440 3.480 4.276 4.532 |
| VASP | supercell | pbesol | 300 eV | 91 | one point |  | −349.70715 | 1.650 1.673 1.726 4.354 |
| VASP | supercell | pbesol | 300 eV | 91 | one point |  | −351.41152 | 1.840 1.859 4.273 4.577 |
| VASP | supercell | pbesol | 300 eV | 91 | one point |  | −350.79442 | 1.753 1.774 4.345 4.565 |
| VASP | supercell | pbesol | 300 eV | 91 | one point |  | −350.49662 | 2.083 2.087 4.314 4.590 |
| VASP | supercell | pbesol | 300 eV | 91 | one point |  | −350.59902 | 1.780 1.825 4.362 4.592 |
| VASP | supercell | pbesol | 300 eV | 91 | one point |  | −349.79902 | 1.514 1.565 4.349 4.426; 1.648 1.667 1.677 2.396 |
| VASP | supercell | pbesol | 300 eV | 91 | one point | +2 | −352.75379 | 1.421 1.431 1.438 1.597 |
| VASP | supercell | pbesol | 300 eV | 91 | one point | +2 | −354.65184 | 1.502 1.508 1.515 4.403 |
| VASP | supercell | pbesol | 300 eV | 91 | one point | +2 | −353.99740 | 1.509 1.515 1.520 4.459 |
| VASP | supercell | pbesol | 300 eV | 91 | one point | +2 | −353.87219 | 1.542 1.551 1.556 4.436 |
| VASP | supercell | pbesol | 300 eV | 91 | one point | +2 | −353.83998 | 1.521 1.522 1.534 4.468 |
| VASP | supercell | pbesol | 300 eV | 91 | one point | +2 | −352.86729 | 1.416 1.418 1.839 4.410; 1.478 1.492 1.500 1.522 |
| VASP | supercell | pbesol | 300 eV | 91 | one point | +2 | −352.91858 | 1.395 1.398 4.402 4.473; 1.456 1.485 1.498 1.515 |
| VASP | supercell | pbesol | 300 eV | 91 | one point | -1 | −348.03353 | 1.808 1.852 4.261 4.444; 1.818 1.885 2.559 4.263 |
| VASP | supercell | pbesol | 300 eV | 91 | one point | -1 | −347.16771 | 1.718 4.222 4.485 4.838; 1.700 1.726 4.337 4.520 |
| VASP | supercell | pbesol | 300 eV | 91 | one point | +1 | −353.13924 | 1.533 1.538 4.386 4.526; 1.590 1.606 1.630 4.393 |
| VASP | supercell | pbesol | 300 eV | 91 | one point | +1 | −353.14107 | 1.533 1.539 4.388 4.521; 1.591 1.605 1.631 4.396 |
| VASP | supercell | r2scan+rvv10 | 420 eV | 90 | one point |  | −706.25584 | 1.078 1.080 4.193 4.437 |
| VASP | supercell | r2scan+rvv10 | 420 eV | 91 | one point | -2 | −707.24487 | 2.207 2.357 3.965 4.391 |
| VASP | supercell | r2scan+rvv10 | 420 eV | 91 | one point |  | −712.75757 | 1.228 1.249 4.165 4.527 |
| VASP | supercell | r2scan+rvv10 | 420 eV | 91 | one point | +2 | −714.70288 | 0.851 0.855 0.866 4.302 |
| VASP | supercell | r2scan+rvv10 | 420 eV | 91 | one point | -1 | −709.78238 | 1.258 1.318 4.152 4.379; 1.275 1.349 2.442 4.154 |
| VASP | supercell | r2scan+rvv10 | 420 eV | 91 | one point | +1 | −713.87879 | 0.880 0.912 4.270 4.475; 0.995 1.016 1.062 4.279 |
| VASP | supercell | pbesol | 300 eV | 90 | one point |  | −345.50948 | 1.669 1.678 4.298 4.463 |
| VASP | supercell | hse06 | 420 eV | 91 | one point |  | −402.64750 | 0.528 0.571 4.397 4.669 |
| VASP | supercell | hse06 | 420 eV | 91 | one point | -1 | −399.34729 | 0.567 0.612 4.386 4.486; 0.604 0.645 2.827 4.388 |
| VASP | supercell | hse06 | 420 eV | 90 | one point |  | −394.95951 | 0.391 0.405 4.413 4.550 |
| VASP | supercell | hse06 | 420 eV | 91 | one point | -2 | −396.84942 | 1.558 1.690 4.197 4.487 |
